# Thermoelectric transport: Cr2SnCl10, polymorph S3

The nominal charges in Cr2SnCl10 are Cr +3, Sn +4 and Cl -1.

Seebeck coefficient from the bands alone at 300 K, by net doping, for S3 with a gap of 3.30 eV, in μV/K (VASP, r²SCAN+U without spin–orbit coupling; BoltzTraP2; ± is the largest change with a tenth of the k-points left out)
| State | Carriers | 10¹⁸ per cm³ | 10¹⁹ | 10²⁰ | 10¹⁹, with the rate following the density of states |
| --- | --- | --- | --- | --- | --- |
| S3 | electrons (too heavy for band transport) | −677 | −478 ± 4 | −280 | −451 |

Flat bands
The holes of S3 have a mass over 30, so a band's Seebeck coefficient doesn't apply to them.

Spins
U − J is 2.3 eV on Cr d, as fixed by matching HSE06's moment in this compound. The moments were started parallel, as in the lowest of the calculated orders, and the cell ended with 24.0 μB. That state is kept at every temperature. That parts the two spins' edges by 280 meV for holes and 377 meV for electrons. Once heat disorders the moments both spins would count alike, which can double a band's effective density of states and add up to (k/e) ln 2 to the size of its Seebeck coefficient.

No power factor or zT
Neither is given for holes and electrons, since their scattering wasn't calculated.
